# More states and competing phases in DFT: Cs8Sr2Mn2HgPb3Br24

DFT here is VASP in r²SCAN+rVV10.

CsBr3, as DFT relaxed it:
Pnma; a 9.821, b 6.463, c 9.583, α 90.0, β 90.0, γ 90.0
Cs 4c 0.184 0.250 0.460
Br 4c 0.823 0.250 0.378
Br 4c 0.620 0.250 0.561
Br 4c 0.436 0.250 0.741
Cs has 10 Br at 3.51–4.03 Å; Br–Br contacts of 2.50–2.65 Å.

The relaxation of CsBr3 on the coarser k-mesh, printed by the script:
step   energy/eV  volume/Å³  force/(eV/Å)  pressure/GPa  cycles
   1  -279.38721    642.915        0.1048        -0.558      10
   2  -279.42462    630.138        0.1047        -0.367       9
   3  -279.46423    606.653        0.0199         0.049      11
   4  -279.46573    608.258         0.006         0.013      12

VASP's OSZICAR for CsBr3, on the final 4×3×3 k-mesh:
       N       E                     dE             d eps       ncg     rms          rms(c)
DAV:   1    -0.279467272637E+03   -0.27947E+03   -0.24800E+00  2084   0.658E+00    0.262E+00
DAV:   2    -0.279468433558E+03   -0.11609E-02   -0.91167E-02  3016   0.144E+00    0.176E+00
DAV:   3    -0.279466726149E+03    0.17074E-02   -0.36940E-02  2360   0.637E-01    0.370E-01
DAV:   4    -0.279465797666E+03    0.92848E-03   -0.61343E-03  2496   0.336E-01    0.270E-01
DAV:   5    -0.279465850295E+03   -0.52629E-04   -0.12211E-03  2428   0.103E-01    0.170E-01
DAV:   6    -0.279465905603E+03   -0.55308E-04   -0.11389E-04  2472   0.563E-02    0.109E-01
DAV:   7    -0.279465897527E+03    0.80755E-05   -0.42910E-05  2180   0.377E-02    0.365E-02
DAV:   8    -0.279465888211E+03    0.93158E-05   -0.31257E-05  2288   0.171E-02    0.489E-03
DAV:   9    -0.279465888412E+03   -0.20042E-06   -0.54062E-06  1500   0.800E-03
   1 F= -.27946589E+03 E0= -.27946589E+03  d E =-.184984E-22

CsPb2Br5, as DFT relaxed it:
I4/mcm; a 8.461, b 8.461, c 14.972, α 90.0, β 90.0, γ 90.0
Cs 4a 0.500 0.500 0.250
Pb 8h 0.835 0.335 0.500
Br 4c 0.000 0.000 0.500
Br 16l 0.652 0.152 0.369
Cs has 10 Br at 3.67–3.74 Å; Pb has 8 Br at 2.93–3.33 Å.

The relaxation of CsPb2Br5 on the coarser k-mesh, printed by the script:
step   energy/eV  volume/Å³  force/(eV/Å)  pressure/GPa  cycles
   1  -426.91425     568.67        0.0279        -0.744       9
   2  -426.96222    557.347        0.0271        -0.493      10
   3  -426.99544     544.77        0.0129          -0.2      10
   4  -427.00126    535.935        0.0029         0.038      10

VASP's OSZICAR for CsPb2Br5, on the final 3×3×3 k-mesh:
       N       E                     dE             d eps       ncg     rms          rms(c)
DAV:   1    -0.427099444730E+03   -0.42710E+03   -0.29766E+00  1472   0.106E+01    0.217E+00
DAV:   2    -0.427020659209E+03    0.78786E-01   -0.25763E-01  1904   0.322E+00    0.144E+00
DAV:   3    -0.427002887814E+03    0.17771E-01   -0.15613E-01  1776   0.162E+00    0.356E-01
DAV:   4    -0.427000812459E+03    0.20754E-02   -0.26504E-02  1816   0.828E-01    0.278E-01
DAV:   5    -0.427001135837E+03   -0.32338E-03   -0.21342E-03  1584   0.305E-01    0.351E-02
DAV:   6    -0.427001138057E+03   -0.22209E-05   -0.20813E-04  1992   0.115E-01    0.202E-02
DAV:   7    -0.427001144713E+03   -0.66557E-05   -0.26140E-05  1408   0.304E-02    0.679E-03
DAV:   8    -0.427001146300E+03   -0.15871E-05   -0.32100E-06   824   0.174E-02
   1 F= -.42700115E+03 E0= -.42700115E+03  d E =-.456759E-20

Cs3HgBr5, as DFT relaxed it:
I4/mcm; a 9.435, b 9.435, c 15.836, α 90.0, β 90.0, γ 90.0
Cs 8h 0.651 0.151 0.500
Cs 4a 0.000 0.000 0.250
Hg 4b 0.500 0.000 0.250
Br 16l 0.157 0.657 0.350
Br 4c 0.500 0.500 0.500
Cs has 8 or 10 Br at 3.49–3.96 Å; Hg has 4 Br at 2.62 Å.

The relaxation of Cs3HgBr5 on the coarser k-mesh, printed by the script:
step   energy/eV  volume/Å³  force/(eV/Å)  pressure/GPa  cycles
   1  -413.87314    739.487        0.0144        -0.532       9
   2   -413.9152    724.786         0.011        -0.319      10
   3   -413.9376    702.549        0.0037         0.056      10
   4  -413.93784     704.92        0.0021          0.01      17

VASP's OSZICAR for Cs3HgBr5, on the final 3×3×3 k-mesh:
       N       E                     dE             d eps       ncg     rms          rms(c)
DAV:   1    -0.413969756373E+03   -0.41397E+03   -0.38768E+00  1440   0.901E+00    0.349E+00
DAV:   2    -0.413951846037E+03    0.17910E-01   -0.20466E-01  2032   0.242E+00    0.231E+00
DAV:   3    -0.413938624093E+03    0.13222E-01   -0.81985E-02  1680   0.102E+00    0.619E-01
DAV:   4    -0.413939231721E+03   -0.60763E-03   -0.86165E-03  1920   0.385E-01    0.455E-01
DAV:   5    -0.413939326343E+03   -0.94622E-04   -0.61859E-04  1716   0.113E-01    0.103E-01
DAV:   6    -0.413939354327E+03   -0.27984E-04   -0.51227E-05  1824   0.333E-02    0.392E-02
DAV:   7    -0.413939363442E+03   -0.91151E-05   -0.97770E-06  1084   0.135E-02    0.323E-03
DAV:   8    -0.413939363859E+03   -0.41676E-06   -0.19641E-06   984   0.986E-03
   1 F= -.41393936E+03 E0= -.41393936E+03  d E =-.245307E-68

Cs2PbBr6, as DFT relaxed it:
Fm-3m; a 10.871, b 10.871, c 10.871, α 90.0, β 90.0, γ 90.0
Cs 8c 0.250 0.750 0.750
Pb 4a 0.000 0.000 0.000
Br 24e 0.250 0.000 0.000
Cs has 12 Br at 3.84 Å; Pb has 6 Br at 2.72 Å.

The relaxation of Cs2PbBr6 on the coarser k-mesh, printed by the script:
step   energy/eV  volume/Å³  force/(eV/Å)  pressure/GPa  cycles
   1  -198.27896    334.201        0.0079        -0.502       8
   2  -198.29427    327.562        0.0171        -0.275       9
   3  -198.29857    321.176        0.0008         0.043       9

VASP's OSZICAR for Cs2PbBr6, on the final 4×4×4 k-mesh:
       N       E                     dE             d eps       ncg     rms          rms(c)
DAV:   1    -0.198313229449E+03   -0.19831E+03   -0.14565E+00   896   0.877E+00    0.193E+00
DAV:   2    -0.198307112440E+03    0.61170E-02   -0.75924E-02  1404   0.200E+00    0.135E+00
DAV:   3    -0.198306193529E+03    0.91891E-03   -0.27678E-02  1168   0.984E-01    0.147E-01
DAV:   4    -0.198305653709E+03    0.53982E-03   -0.42031E-03  1232   0.426E-01    0.152E-01
DAV:   5    -0.198305721487E+03   -0.67778E-04   -0.32115E-04  1104   0.926E-02    0.296E-02
DAV:   6    -0.198305723798E+03   -0.23112E-05   -0.28424E-05  1308   0.561E-02    0.151E-02
DAV:   7    -0.198305726434E+03   -0.26359E-05   -0.49948E-06   808   0.126E-02
   1 F= -.19830573E+03 E0= -.19830573E+03  d E =-.131011E-12

Cs7Hg3Br13, as DFT relaxed it:
I4/mcm; a 17.788, b 17.788, c 11.240, α 90.0, β 90.0, γ 90.0
Cs 16j 0.298 0.500 0.750
Cs 8h 0.785 0.285 0.500
Cs 4b 0.000 0.500 0.750
Hg 8h 0.873 0.627 0.500
Hg 4c 0.000 0.000 0.500
Br 16k 0.983 0.661 0.000
Br 16k 0.615 0.610 0.500
Br 16l 0.173 0.673 0.208
Br 4a 0.000 0.000 0.250
Cs has 8 to 12 Br at 3.45–4.38 Å; Hg has 4 or 6 Br at 2.61–2.83 Å.

The relaxation of Cs7Hg3Br13 on the coarser k-mesh, printed by the script:
step    energy/eV  volume/Å³  force/(eV/Å)  pressure/GPa  cycles
   1  -1067.75941   1886.778        0.0626        -0.692       8
   2  -1067.90343   1849.279        0.0612        -0.478      10
   3  -1068.02432   1797.466        0.0333        -0.123      12
   4  -1068.03264   1778.216        0.0042         0.032      12

VASP's OSZICAR for Cs7Hg3Br13, on the final 3×2×2 k-mesh:
       N       E                     dE             d eps       ncg     rms          rms(c)
DAV:   1    -0.106817498784E+04   -0.10682E+04   -0.10111E+01  3744   0.999E+00    0.570E+00
DAV:   2    -0.106812953762E+04    0.45450E-01   -0.51663E-01  5016   0.261E+00    0.370E+00
DAV:   3    -0.106810594559E+04    0.23592E-01   -0.17835E-01  4428   0.110E+00    0.101E+00
DAV:   4    -0.106810699026E+04   -0.10447E-02   -0.19826E-02  4768   0.519E-01    0.757E-01
DAV:   5    -0.106810732874E+04   -0.33848E-03   -0.14858E-03  4568   0.118E-01    0.250E-01
DAV:   6    -0.106810723615E+04    0.92596E-04   -0.64502E-04  4712   0.113E-01    0.762E-02
DAV:   7    -0.106810724873E+04   -0.12586E-04   -0.98236E-05  3968   0.279E-02
   1 F= -.10681072E+04 E0= -.10681072E+04  d E =-.106776E-46

CsBr4, as DFT relaxed it:
P21/c; a 9.340, b 8.063, c 10.510, α 90.0, β 114.0, γ 90.0
Cs 4e 0.722 0.134 0.809
Br 4e 0.323 0.033 0.541
Br 4e 0.550 0.637 0.496
Br 4e 0.877 0.794 0.392
Br 4e 0.950 0.113 0.177
Cs has 11 Br at 3.59–4.00 Å; Br–Br contacts of 2.42–2.65 Å.

The relaxation of CsBr4 on the coarser k-mesh, printed by the script:
step   energy/eV  volume/Å³  force/(eV/Å)  pressure/GPa  cycles
   1  -331.87975    766.501        0.1039         -0.64      10
   2  -331.92707    751.266        0.1034        -0.471       9
   3  -331.97455    725.332        0.0292        -0.056      10
   4  -331.97516    722.754         0.006         0.033      10

VASP's OSZICAR for CsBr4, on the final 3×3×3 k-mesh:
       N       E                     dE             d eps       ncg     rms          rms(c)
DAV:   1    -0.331982751415E+03   -0.33198E+03   -0.30277E+00  2056   0.673E+00    0.265E+00
DAV:   2    -0.331980604162E+03    0.21473E-02   -0.92742E-02  3016   0.150E+00    0.178E+00
DAV:   3    -0.331979918929E+03    0.68523E-03   -0.52123E-02  2296   0.684E-01    0.361E-01
DAV:   4    -0.331978137936E+03    0.17810E-02   -0.10170E-02  2424   0.413E-01    0.276E-01
DAV:   5    -0.331978546453E+03   -0.40852E-03   -0.38146E-03  2332   0.157E-01    0.795E-02
DAV:   6    -0.331978383500E+03    0.16295E-03   -0.51919E-04  2416   0.102E-01    0.871E-02
DAV:   7    -0.331978418120E+03   -0.34619E-04   -0.22939E-04  2272   0.426E-02    0.158E-02
DAV:   8    -0.331978404485E+03    0.13634E-04   -0.10233E-05  1744   0.170E-02    0.131E-02
DAV:   9    -0.331978405255E+03   -0.76983E-06   -0.22902E-05  1992   0.123E-02
   1 F= -.33197841E+03 E0= -.33197841E+03  d E =-.102493E-11

Cs4PbBr6, as DFT relaxed it:
R-3c; a 13.593, b 13.593, c 17.268, α 90.0, β 90.0, γ 120.0
Cs 6a 0.333 0.667 0.917
Cs 18e 0.378 0.000 0.250
Pb 6b 0.000 0.000 0.000
Br 36f 0.138 0.501 0.065
Cs has 6 or 8 Br at 3.55–3.77 Å; Pb has 6 Br at 3.04 Å.

The relaxation of Cs4PbBr6 on the coarser k-mesh, printed by the script:
step   energy/eV  volume/Å³  force/(eV/Å)  pressure/GPa  cycles
   1  -517.58696    959.034        0.0272        -0.424       8
   2  -517.63048    939.978        0.0283        -0.177      10
   3  -517.64933    921.099        0.0121         0.037      10

VASP's OSZICAR for Cs4PbBr6, on the final 3×3×3 k-mesh:
       N       E                     dE             d eps       ncg     rms          rms(c)
DAV:   1    -0.518002792481E+03   -0.51800E+03   -0.66287E+00  1752   0.100E+01    0.513E+00
DAV:   2    -0.517708982607E+03    0.29381E+00   -0.76724E-01  2320   0.495E+00    0.301E+00
DAV:   3    -0.517649757548E+03    0.59225E-01   -0.24905E-01  2064   0.178E+00    0.153E+00
DAV:   4    -0.517650732969E+03   -0.97542E-03   -0.35298E-02  2504   0.643E-01    0.503E-01
DAV:   5    -0.517651075238E+03   -0.34227E-03   -0.17447E-03  2200   0.199E-01    0.846E-02
DAV:   6    -0.517651084287E+03   -0.90495E-05   -0.23102E-04  2392   0.925E-02    0.262E-02
DAV:   7    -0.517651107011E+03   -0.22724E-04   -0.46148E-05  1556   0.242E-02    0.617E-03
DAV:   8    -0.517651111624E+03   -0.46128E-05   -0.64125E-06  1312   0.211E-02
   1 F= -.51765111E+03 E0= -.51765111E+03  d E =-.172647E-39

CsHgBr3, as DFT relaxed it:
P32; a 8.017, b 8.017, c 9.731, α 90.0, β 90.0, γ 120.0
Cs 3a 0.303 0.303 0.268
Hg 3a 0.000 0.670 0.101
Br 3a 0.790 0.790 0.268
Br 3a 0.757 0.265 0.259
Br 3a 0.266 0.757 0.276
Cs has 10 Br at 3.70–4.24 Å; Hg has 4 Br at 2.54–2.83 Å.

The relaxation of CsHgBr3 on the coarser k-mesh, printed by the script:
step   energy/eV  volume/Å³  force/(eV/Å)  pressure/GPa  cycles
   1  -360.13742    570.217        0.0349        -0.648       8
   2  -360.17644    558.885        0.0418         -0.43      14
   3  -360.20432    535.938        0.0253         0.153      13
   4  -360.20746    541.579        0.0095         0.006      11

VASP's OSZICAR for CsHgBr3, on the final 4×4×3 k-mesh:
       N       E                     dE             d eps       ncg     rms          rms(c)
DAV:   1    -0.360226400644E+03   -0.36023E+03   -0.30372E+00  2352   0.106E+01    0.293E+00
DAV:   2    -0.360213977428E+03    0.12423E-01   -0.16498E-01  3072   0.270E+00    0.197E+00
DAV:   3    -0.360210705201E+03    0.32722E-02   -0.30719E-02  2752   0.935E-01    0.759E-01
DAV:   4    -0.360211077904E+03   -0.37270E-03   -0.29547E-03  3080   0.350E-01    0.363E-01
DAV:   5    -0.360211224473E+03   -0.14657E-03   -0.43598E-04  2576   0.878E-02    0.481E-02
DAV:   6    -0.360211229048E+03   -0.45755E-05   -0.53746E-05  2592   0.745E-02    0.292E-02
DAV:   7    -0.360211239356E+03   -0.10308E-04   -0.29864E-05  2216   0.244E-02    0.202E-02
DAV:   8    -0.360211238325E+03    0.10308E-05   -0.33897E-06  1440   0.200E-02
   1 F= -.36021124E+03 E0= -.36021124E+03  d E =-.832709E-21
